# More states and competing phases in DFT: Y3Ga5B8O24

DFT here is VASP in r²SCAN+rVV10.

Ga, as DFT relaxed it:
Cmce; a 4.426, b 7.563, c 4.526, α 90.0, β 90.0, γ 90.0
Ga 8f 0.500 0.845 0.414
Ga has 7 neighbours at 2.48–2.75 Å.

The relaxation of Ga on the coarser k-mesh, printed by the script:
step  energy/eV  volume/Å³  force/(eV/Å)  pressure/GPa  cycles
   1  -43.91429     76.688        0.1062        -0.796      14
   2  -43.91653     75.164        0.1001         0.557      10
   3   -43.9208     75.692        0.0376          0.06      11
   4   -43.9229      75.76          0.01         0.018      10

VASP's OSZICAR for Ga, on the final 9×9×7 k-mesh:
       N       E                     dE             d eps       ncg     rms          rms(c)
DAV:   1    -0.439208175525E+02   -0.43921E+02   -0.16161E+00 12280   0.102E+01    0.648E+00
DAV:   2    -0.439019580657E+02    0.18859E-01   -0.13839E-01 11864   0.530E+00    0.517E+00
DAV:   3    -0.439138539966E+02   -0.11896E-01   -0.66455E-02 12048   0.217E+00    0.347E+00
DAV:   4    -0.439611154740E+02   -0.47261E-01   -0.68849E-02 11216   0.229E+00    0.165E+01
DAV:   5    -0.439122265109E+02    0.48889E-01   -0.34748E-02 11720   0.101E+00    0.320E+00
DAV:   6    -0.439116368215E+02    0.58969E-03   -0.15393E-03  9960   0.174E-01    0.212E+00
DAV:   7    -0.439110920559E+02    0.54477E-03   -0.49591E-05 10832   0.429E-02    0.130E+00
DAV:   8    -0.439107227724E+02    0.36928E-03   -0.10029E-05 10784   0.406E-02    0.674E-01
DAV:   9    -0.439104579131E+02    0.26486E-03   -0.49103E-06  8544   0.153E-02    0.109E-01
DAV:  10    -0.439104217653E+02    0.36148E-04   -0.74129E-07  8208   0.619E-03    0.213E-02
DAV:  11    -0.439104111070E+02    0.10658E-04   -0.76689E-08  7560   0.284E-03    0.477E-03
DAV:  12    -0.439104122801E+02   -0.11730E-05   -0.29083E-08  6184   0.177E-03
   1 F= -.43910412E+02 E0= -.43908278E+02  d E =-.426816E-02

YBO3, as DFT relaxed it:
Cmcm; a 11.311, b 6.522, c 8.815, α 90.0, β 90.0, γ 90.0
Y 8e 0.670 0.000 0.500
Y 4a 0.000 0.000 0.500
B 8g 0.879 0.787 0.750
B 4c 0.000 0.424 0.750
O 8g 0.609 0.943 0.250
O 4c 0.000 0.117 0.250
O 16h 0.825 0.158 0.108
O 8f 0.000 0.685 0.106
Y has 8 O at 2.24–2.46 Å; B has 4 O at 1.44–1.51 Å.

The relaxation of YBO3 on the coarser k-mesh, printed by the script:
step   energy/eV  volume/Å³  force/(eV/Å)  pressure/GPa  cycles
   1  -370.60416    327.506        0.0958         -1.11       9
   2  -370.61446    325.123        0.0045         0.011      12

VASP's OSZICAR for YBO3, on the final 4×4×3 k-mesh:
       N       E                     dE             d eps       ncg     rms          rms(c)
DAV:   1    -0.370659193059E+03   -0.37066E+03   -0.62146E+00  4608   0.162E+01    0.230E+00
DAV:   2    -0.370619000567E+03    0.40192E-01   -0.32042E-01  5616   0.297E+00    0.115E+00
DAV:   3    -0.370614835472E+03    0.41651E-02   -0.95882E-02  5672   0.139E+00    0.850E-01
DAV:   4    -0.370614209696E+03    0.62578E-03   -0.15040E-02  5488   0.663E-01    0.438E-01
DAV:   5    -0.370614374386E+03   -0.16469E-03   -0.27802E-03  5136   0.254E-01    0.780E-02
DAV:   6    -0.370614434469E+03   -0.60082E-04   -0.43005E-04  6328   0.109E-01    0.552E-02
DAV:   7    -0.370614425880E+03    0.85886E-05   -0.68275E-05  5328   0.455E-02
   1 F= -.37061443E+03 E0= -.37061443E+03  d E =-.741791E-44

Y2B4O9, as DFT relaxed it:
P-1; a 6.128, b 6.386, c 7.456, α 102.7, β 97.2, γ 102.5
Y 2i 0.451 0.908 0.714
Y 2i 0.112 0.323 0.641
B 2i 0.996 0.145 0.189
B 2i 0.375 0.643 0.350
B 2i 0.267 0.665 0.019
B 2i 0.339 0.317 0.072
O 2i 0.581 0.818 0.446
O 2i 0.765 0.264 0.788
O 2i 0.779 0.407 0.523
O 2i 0.865 0.286 0.144
O 2i 0.539 0.539 0.748
O 2i 0.775 0.573 0.041
O 2i 0.812 0.872 0.882
O 2i 0.067 0.954 0.675
O 2i 0.497 0.210 0.979
Y has 9 or 10 O at 2.25–2.62 Å; B has 3 or 4 O at 1.36–1.55 Å.

The relaxation of Y2B4O9 on the coarser k-mesh, printed by the script:
step   energy/eV  volume/Å³  force/(eV/Å)  pressure/GPa  cycles
   1  -337.02262    275.666         0.119        -0.881       9
   2  -337.04366    273.215        0.0379         0.011      11

VASP's OSZICAR for Y2B4O9, on the final 4×4×3 k-mesh:
       N       E                     dE             d eps       ncg     rms          rms(c)
DAV:   1    -0.337163317239E+03   -0.33716E+03   -0.57122E+00  8528   0.162E+01    0.299E+00
DAV:   2    -0.337048769702E+03    0.11455E+00   -0.41652E-01  9384   0.499E+00    0.127E+00
DAV:   3    -0.337046533739E+03    0.22360E-02   -0.13883E-01  9496   0.180E+00    0.878E-01
DAV:   4    -0.337046009293E+03    0.52445E-03   -0.18342E-02  9640   0.929E-01    0.424E-01
DAV:   5    -0.337046139244E+03   -0.12995E-03   -0.44471E-03  7576   0.323E-01    0.156E-01
DAV:   6    -0.337046059044E+03    0.80200E-04   -0.77025E-04  9752   0.208E-01    0.492E-02
DAV:   7    -0.337046076773E+03   -0.17730E-04   -0.91118E-05  9328   0.479E-02    0.227E-02
DAV:   8    -0.337046070098E+03    0.66752E-05   -0.17347E-05  5024   0.360E-02
   1 F= -.33704607E+03 E0= -.33704607E+03  d E =-.460200E-44

YB5O9, as DFT relaxed it:
P21/c; a 6.301, b 11.295, c 7.961, α 90.0, β 105.4, γ 90.0
Y 4e 0.755 0.182 0.145
B 4e 0.794 0.876 0.085
B 4e 0.873 0.473 0.256
B 4e 0.762 0.746 0.326
B 4e 0.714 0.056 0.450
B 4e 0.496 0.904 0.221
O 4e 0.908 0.987 0.160
O 4e 0.882 0.781 0.215
O 4e 0.794 0.518 0.090
O 4e 0.851 0.652 0.426
O 4e 0.771 0.172 0.450
O 4e 0.745 0.400 0.326
O 4e 0.559 0.885 0.060
O 4e 0.580 0.016 0.296
O 4e 0.570 0.799 0.336
Y has 9 O at 2.28–2.71 Å; B has 3 or 4 O at 1.36–1.49 Å.

The relaxation of YB5O9 on the coarser k-mesh, printed by the script:
step   energy/eV  volume/Å³  force/(eV/Å)  pressure/GPa  cycles
   1  -605.77159    565.585        0.1462        -1.939       9
   2  -605.93673     554.34        0.1679          -0.5      11
   3  -605.99428    545.814        0.3014        -0.322      11
   4  -606.00276    545.539        0.1352         0.134       9
   5  -606.01742    546.469         0.035         0.105      10
   6  -606.01927     546.11        0.0385        -0.121      10

VASP's OSZICAR for YB5O9, on the final 4×3×2 k-mesh:
       N       E                     dE             d eps       ncg     rms          rms(c)
DAV:   1    -0.606242997216E+03   -0.60624E+03   -0.11288E+01  8475   0.173E+01    0.350E+00
DAV:   2    -0.606025085064E+03    0.21791E+00   -0.69345E-01  9420   0.463E+00    0.167E+00
DAV:   3    -0.606021078146E+03    0.40069E-02   -0.26883E-01  9735   0.185E+00    0.976E-01
DAV:   4    -0.606020059598E+03    0.10185E-02   -0.31218E-02  9435   0.924E-01    0.521E-01
DAV:   5    -0.606020744337E+03   -0.68474E-03   -0.79080E-03  8385   0.332E-01    0.238E-01
DAV:   6    -0.606020412723E+03    0.33161E-03   -0.19501E-03  9840   0.234E-01    0.523E-02
DAV:   7    -0.606020446357E+03   -0.33634E-04   -0.18585E-04  9345   0.605E-02    0.371E-02
DAV:   8    -0.606020431264E+03    0.15093E-04   -0.24844E-05  4425   0.279E-02
   1 F= -.60602043E+03 E0= -.60602043E+03  d E =-.284335E-36

YB3O6, as DFT relaxed it:
C2/c; a 9.819, b 8.307, c 6.032, α 90.0, β 127.9, γ 90.0
Y 4e 0.000 0.751 0.750
B 4e 0.000 0.250 0.750
B 8f 0.250 0.436 0.120
O 8f 0.098 0.149 0.694
O 8f 0.249 0.592 0.066
O 8f 0.902 0.350 0.498
Y has 8 O at 2.37–2.38 Å; B has 3 or 4 O at 1.33–1.46 Å.

The relaxation of YB3O6 on the coarser k-mesh, printed by the script:
step   energy/eV  volume/Å³  force/(eV/Å)  pressure/GPa  cycles
   1  -213.25542    196.272        0.0899        -1.295       9
   2  -213.27364    194.164        0.0108         0.043      10

VASP's OSZICAR for YB3O6, on the final 5×4×4 k-mesh:
       N       E                     dE             d eps       ncg     rms          rms(c)
DAV:   1    -0.213317894849E+03   -0.21332E+03   -0.32236E+00  5956   0.154E+01    0.213E+00
DAV:   2    -0.213276644738E+03    0.41250E-01   -0.21068E-01  6608   0.344E+00    0.110E+00
DAV:   3    -0.213273700782E+03    0.29440E-02   -0.52935E-02  7040   0.160E+00    0.536E-01
DAV:   4    -0.213274034739E+03   -0.33396E-03   -0.76723E-03  6992   0.551E-01    0.342E-01
DAV:   5    -0.213274191738E+03   -0.15700E-03   -0.10445E-03  5880   0.236E-01    0.123E-01
DAV:   6    -0.213274217459E+03   -0.25721E-04   -0.27684E-04  7088   0.149E-01    0.214E-02
DAV:   7    -0.213274219039E+03   -0.15799E-05   -0.44538E-05  6860   0.486E-02
   1 F= -.21327422E+03 E0= -.21327422E+03  d E =-.188740E-44

B2O3, as DFT relaxed it:
Cmc21; a 7.787, b 4.596, c 4.124, α 90.0, β 90.0, γ 90.0
B 8b 0.664 0.339 0.432
O 4a 0.000 0.750 0.502
O 8b 0.293 0.631 0.580
B has 4 O at 1.38–1.51 Å.

The relaxation of B2O3 on the coarser k-mesh, printed by the script:
step  energy/eV  volume/Å³  force/(eV/Å)  pressure/GPa  cycles
   1  -89.48263      74.31        0.0625        -0.774       8
   2  -89.48444     73.675        0.0291        -0.031       9
   3  -89.48498     73.806        0.0028         0.015       9

VASP's OSZICAR for B2O3, on the final 6×6×6 k-mesh:
       N       E                     dE             d eps       ncg     rms          rms(c)
DAV:   1    -0.894939209187E+02   -0.89494E+02   -0.18401E+00  5272   0.190E+01    0.110E+00
DAV:   2    -0.894844545550E+02    0.94664E-02   -0.88854E-02  6264   0.454E+00    0.586E-01
DAV:   3    -0.894848408079E+02   -0.38625E-03   -0.20104E-02  6680   0.136E+00    0.250E-01
DAV:   4    -0.894852429866E+02   -0.40218E-03   -0.37626E-03  6752   0.135E+00    0.137E-01
DAV:   5    -0.894849181009E+02    0.32489E-03   -0.10006E-03  6608   0.659E-01    0.170E-02
DAV:   6    -0.894849621139E+02   -0.44013E-04   -0.33806E-04  6504   0.132E-01    0.256E-02
DAV:   7    -0.894849564926E+02    0.56213E-05   -0.17008E-05  6088   0.830E-02    0.844E-03
DAV:   8    -0.894849565793E+02   -0.86728E-07   -0.44183E-06  3600   0.267E-02
   1 F= -.89484957E+02 E0= -.89484957E+02  d E =-.512588E-11
